# Phonons of S2 in DFT: Pd2SCl6

Calculated with VASP (r²SCAN+rVV10) and phonopy.

## The displacements

| Run | Atom | Displacement (Å) | Energy above the undisplaced cell (meV) | Restoring force over displacement (eV/Å²) | Electronic steps |
| --- | --- | --- | --- | --- | --- |
| 1 | S 1 | 0.0129 0.0153 0.0001 | 2.34 | 12.354 | 10 |
| 2 | S 1 | 0.0116 −0.0074 0.0145 | 3.09 | 14.623 | 10 |
| 3 | S 1 | 0.0148 −0.0060 −0.0121 | 3.18 | 15.716 | 10 |
| 4 | Cl 7 | 0.0129 0.0153 0.0001 | 1.00 | 4.744 | 10 |
| 5 | Cl 7 | 0.0116 −0.0074 0.0145 | 0.69 | 3.460 | 10 |
| 6 | Cl 7 | 0.0148 −0.0060 −0.0121 | 2.57 | 11.900 | 10 |
| 7 | Cl 10 | 0.0129 0.0153 0.0001 | 1.79 | 7.882 | 10 |
| 8 | Cl 10 | 0.0116 −0.0074 0.0145 | 0.99 | 4.157 | 10 |
| 9 | Cl 10 | 0.0148 −0.0060 −0.0121 | 0.96 | 4.381 | 10 |
| 10 | Cl 13 | 0.0129 0.0153 0.0001 | 0.42 | 2.269 | 10 |
| 11 | Cl 13 | 0.0116 −0.0074 0.0145 | 1.98 | 9.070 | 10 |
| 12 | Cl 13 | 0.0148 −0.0060 −0.0121 | 0.97 | 4.588 | 10 |
| 13 | Cl 19 | 0.0129 0.0153 0.0001 | 1.58 | 7.738 | 10 |
| 14 | Cl 19 | 0.0116 −0.0074 0.0145 | 1.51 | 8.075 | 10 |
| 15 | Cl 19 | 0.0148 −0.0060 −0.0121 | 1.49 | 7.685 | 10 |
| 16 | Cl 31 | 0.0129 0.0153 0.0001 | 0.79 | 4.121 | 10 |
| 17 | Cl 31 | 0.0116 −0.0074 0.0145 | 1.25 | 5.944 | 10 |
| 18 | Cl 31 | 0.0148 −0.0060 −0.0121 | 1.83 | 9.501 | 10 |
| 19 | Cl 34 | 0.0129 0.0153 0.0001 | 1.77 | 8.501 | 10 |
| 20 | Cl 34 | 0.0116 −0.0074 0.0145 | 0.94 | 4.511 | 10 |
| 21 | Cl 34 | 0.0148 −0.0060 −0.0121 | 1.78 | 8.505 | 10 |
| 22 | Pd 43 | 0.0129 0.0153 0.0001 | 3.85 | 19.522 | 10 |
| 23 | Pd 43 | 0.0116 −0.0074 0.0145 | 2.61 | 12.229 | 10 |
| 24 | Pd 43 | 0.0148 −0.0060 −0.0121 | 2.47 | 12.245 | 10 |
| 25 | Pd 49 | 0.0129 0.0153 0.0001 | 3.64 | 18.161 | 10 |
| 26 | Pd 49 | 0.0116 −0.0074 0.0145 | 1.29 | 6.449 | 10 |
| 27 | Pd 49 | 0.0148 −0.0060 −0.0121 | 3.34 | 16.694 | 10 |
| 28 | Pd 52 | 0.0129 0.0153 0.0001 | 1.18 | 5.855 | 10 |
| 29 | Pd 52 | 0.0116 −0.0074 0.0145 | 3.37 | 16.846 | 10 |
| 30 | Pd 52 | 0.0148 −0.0060 −0.0121 | 3.61 | 18.047 | 10 |
| 31 | S 1 | −0.0129 −0.0153 −0.0001 | 2.67 | 12.694 | 10 |
| 32 | S 1 | −0.0116 0.0074 −0.0145 | 2.89 | 15.293 | 10 |
| 33 | S 1 | −0.0148 0.0060 0.0121 | 3.27 | 16.600 | 10 |
| 34 | Cl 7 | −0.0129 −0.0153 −0.0001 | 0.90 | 4.668 | 10 |
| 35 | Cl 7 | −0.0116 0.0074 −0.0145 | 0.69 | 3.410 | 10 |
| 36 | Cl 7 | −0.0148 0.0060 0.0121 | 2.42 | 13.034 | 10 |
| 37 | Cl 10 | −0.0129 −0.0153 −0.0001 | 1.50 | 8.524 | 10 |
| 38 | Cl 10 | −0.0116 0.0074 −0.0145 | 0.69 | 4.206 | 10 |
| 39 | Cl 10 | −0.0148 0.0060 0.0121 | 0.81 | 4.465 | 10 |
| 40 | Cl 13 | −0.0129 −0.0153 −0.0001 | 0.53 | 2.428 | 10 |
| 41 | Cl 13 | −0.0116 0.0074 −0.0145 | 1.77 | 9.683 | 10 |
| 42 | Cl 13 | −0.0148 0.0060 0.0121 | 0.83 | 4.437 | 10 |
| 43 | Cl 19 | −0.0129 −0.0153 −0.0001 | 1.62 | 8.260 | 10 |
| 44 | Cl 19 | −0.0116 0.0074 −0.0145 | 1.61 | 7.487 | 10 |
| 45 | Cl 19 | −0.0148 0.0060 0.0121 | 1.59 | 7.726 | 10 |
| 46 | Cl 31 | −0.0129 −0.0153 −0.0001 | 0.86 | 4.158 | 10 |
| 47 | Cl 31 | −0.0116 0.0074 −0.0145 | 1.15 | 6.068 | 10 |
| 48 | Cl 31 | −0.0148 0.0060 0.0121 | 1.87 | 9.061 | 10 |
| 49 | Cl 34 | −0.0129 −0.0153 −0.0001 | 1.69 | 8.842 | 10 |
| 50 | Cl 34 | −0.0116 0.0074 −0.0145 | 0.88 | 4.577 | 10 |
| 51 | Cl 34 | −0.0148 0.0060 0.0121 | 1.69 | 8.881 | 10 |
| 52 | Pd 43 | −0.0129 −0.0153 −0.0001 | 4.04 | 19.900 | 10 |
| 53 | Pd 43 | −0.0116 0.0074 −0.0145 | 2.25 | 12.057 | 10 |
| 54 | Pd 43 | −0.0148 0.0060 0.0121 | 2.41 | 12.151 | 10 |
| 55 | Pd 49 | −0.0129 −0.0153 −0.0001 | 3.63 | 18.162 | 10 |
| 56 | Pd 49 | −0.0116 0.0074 −0.0145 | 1.29 | 6.449 | 10 |
| 57 | Pd 49 | −0.0148 0.0060 0.0121 | 3.33 | 16.706 | 10 |
| 58 | Pd 52 | −0.0129 −0.0153 −0.0001 | 1.18 | 5.853 | 10 |
| 59 | Pd 52 | −0.0116 0.0074 −0.0145 | 3.37 | 16.837 | 10 |
| 60 | Pd 52 | −0.0148 0.0060 0.0121 | 3.61 | 18.046 | 10 |

## The run that the report quotes

```
DAV:   4    -0.536747125860E+03   -0.32230E-02   -0.44922E-02  7872   0.883E-01    0.347E-01
DAV:   5    -0.536746907722E+03    0.21814E-03   -0.47983E-03  7304   0.425E-01    0.178E-01
DAV:   6    -0.536746872948E+03    0.34775E-04   -0.73710E-04  7528   0.145E-01    0.105E-01
DAV:   7    -0.536746919347E+03   -0.46400E-04   -0.27655E-04  7640   0.501E-02    0.478E-02
DAV:   8    -0.536746915460E+03    0.38869E-05   -0.32756E-05  6896   0.214E-02    0.233E-02
DAV:   9    -0.536746910909E+03    0.45519E-05   -0.64382E-06  4536   0.194E-02    0.120E-02
DAV:  10    -0.536746910870E+03    0.38017E-07   -0.60194E-06  4264   0.103E-02
   1 F= -.53674691E+03 E0= -.53674691E+03  d E =-.184199E-22
```

```
  FREE ENERGIE OF THE ION-ELECTRON SYSTEM (eV)
  ---------------------------------------------------
  free  energy   TOTEN  =      -536.74691087 eV

  energy  without entropy=     -536.74691087  energy(sigma->0) =     -536.74691087
 POSITION                                       TOTAL-FORCE (eV/Angst)
 -----------------------------------------------------------------------------------
     11.39329     -3.46622     -5.34321         0.000643      0.011809     -0.003908
      9.35336      0.37350      2.38385        -0.001069      0.010237     -0.003872
     16.74723      0.35943      2.39796         0.000823      0.009605     -0.002356
     12.82828     -0.41574     -2.34153        -0.000539     -0.010039      0.004756
     10.78834      3.42398      5.38554        -0.017487     -0.148554     -0.003656
      5.43440     -0.40166     -2.35564        -0.000350     -0.010354      0.004286
     14.74695     -0.71646     -2.91419        -0.003251      0.000441      0.004554
     12.70702      3.12327      4.81288        -0.011661      0.022694      0.007755
      7.35307     -0.70238     -2.92830        -0.004775      0.001780      0.003986
      4.57133     -0.94967      2.57554        -0.011640     -0.004154      0.000148
     11.96520     -0.96375      2.58965        -0.009166     -0.002566     -0.004278
     13.18054      2.98750     -5.12339        -0.009107     -0.002734     -0.003537
     12.87457     -0.79374     -0.33818        -0.004188      0.006735     -0.003074
     20.26845     -0.80782     -0.32407         0.004778      0.001282      0.009235
      5.48070     -0.77966     -0.35229        -0.004067      0.006965     -0.002873
      1.91318      0.76558      0.36639         0.003541     -0.006653      0.002872
      9.30706      0.75150      0.38050         0.004290     -0.006736      0.002542
     16.70094      0.73742      0.39461         0.002487     -0.006898      0.002810
      9.65126     -2.76752     -0.78839         0.003077     -0.003627      0.001320
     17.04514     -2.78160     -0.77428         0.002649     -0.001821     -0.000460
      8.82666      5.02345     -0.77436         0.002932     -0.001948      0.000197
      5.13650      2.73936      0.81660        -0.002271      0.002007      0.000469
     12.53037      2.72528      0.83071        -0.003615      0.002557     -0.000564
     13.35497     -5.06569      0.81668        -0.001922      0.002632     -0.007243
     10.21643      0.92151     -2.54733         0.009730      0.002642      0.004174
     17.61031      0.90743     -2.53322        -0.143843     -0.059546     -0.015594
      9.00109     -3.02974      5.16571         0.010437      0.002358      0.003148
      9.47462     -3.16550     -4.77056         0.004702     -0.001653     -0.004295
      7.43468      0.67422      2.95651         0.004639     -0.001470     -0.004932
     14.82856      0.66014      2.97062         0.004890     -0.002007     -0.004547
     11.85509     -0.04389     -5.55232         0.001001      0.000431     -0.002346
      9.81515      3.79583      2.17474         0.001391     -0.000272     -0.004541
     10.63975     -3.99514      2.16072         0.000639      0.000186     -0.003238
     15.34443     -5.29205     -1.84031        -0.097454     -0.041185     -0.016183
      7.12596      2.51300     -1.84039        -0.003396     -0.000307     -0.000086
     14.51983      2.49892     -1.82628        -0.003363     -0.000377     -0.001205
     12.36648     -3.83807     -2.13242        -0.007507     -0.056589      0.000272
     10.32655      0.00166      5.59465        -0.001020     -0.000384      0.002631
     11.54188      3.95290     -2.11839        -0.000424     -0.000777      0.003809
     15.05568     -2.55523      1.88271         0.004374      0.000486     -0.000611
      6.83720      5.24982      1.88263         0.002993      0.000891      0.000034
      7.66180     -2.54116      1.86861         0.003838      0.000032      0.000407
     13.17104     -6.06838     -2.29262         0.272695      0.294549      0.035375
     11.14401     -2.21338      5.43450        -0.003281      0.006333     -0.005067
     12.35935      1.73787     -2.27854        -0.002693      0.005931     -0.005184
     11.03762      2.17114     -5.39218         0.002352     -0.006621      0.004933
      8.99769      6.01087      2.33488         0.004436     -0.006166      0.002769
      9.82228     -1.78010      2.32086         0.002197     -0.006123      0.005281
     15.20005     -3.92364      0.02120        -0.005756     -0.005995     -0.002257
      6.98158      3.88141      0.02112         0.000326     -0.000542     -0.000477
      7.80618     -3.90956      0.00709         0.000755      0.001109      0.000783
      3.28464      3.88845      0.01407        -0.000458     -0.000095     -0.000389
     10.67852      3.87437      0.02817        -0.000311     -0.000223     -0.000134
     11.50312     -3.91660      0.01415        -0.001998      0.002719     -0.001640
 -----------------------------------------------------------------------------------
    total drift:                                0.000084      0.000563      0.000080
```

## Frequencies at the wave vectors that the supercell holds, in THz

(0.333, −0.333, −0.333): 0.82 0.97 1.03 1.09 1.15 1.39 1.47 1.54 1.88 2.00 2.16 2.28 2.58 2.70 2.81 2.93 3.05 3.24 3.54 3.62 3.70 4.01 4.05 4.22 4.28 4.60 4.79 4.85 4.94 4.99 5.15 5.45 6.73 6.83 7.49 8.02 8.18 8.38 8.47 8.61 8.93 9.13 9.44 9.57 9.64 9.83 9.85 9.99 10.93 11.02 13.28 13.45 14.12 14.38

Further known sources of error: the phonons' missing dipole–dipole term.
